# Searches of neighbouring compositions: Na4Tl2Zn12Ag3Hg3Au36

DFT here is VASP in r²SCAN+rVV10. “The potential” is a learned interatomic potential.

NaTlZn4AgHgAu12, as DFT relaxed it:
P1; a 5.899, b 7.826, c 7.900, α 105.5, β 90.6, γ 101.0
Na 0.450 0.807 0.961
Tl 0.549 0.194 0.038
Zn 0.941 0.770 0.442
Zn 0.444 0.778 0.443
Zn 0.559 0.234 0.563
Zn 0.059 0.238 0.566
Ag 0.050 0.198 0.035
Hg 0.953 0.820 0.966
Au 0.751 0.000 0.306
Au 0.848 0.381 0.354
Au 0.646 0.605 0.164
Au 0.245 0.998 0.305
Au 0.341 0.382 0.355
Au 0.150 0.599 0.164
Au 0.757 0.007 0.701
Au 0.860 0.416 0.842
Au 0.654 0.621 0.646
Au 0.250 0.007 0.697
Au 0.352 0.411 0.842
Au 0.159 0.625 0.646
Na has 9 Au at 2.87–3.27 Å; Tl has 9 Au at 2.91–3.29 Å; Zn has 9 Au at 2.65–2.93 Å; Ag has 9 Au at 2.91–3.30 Å; Hg has 9 Au at 2.95–3.23 Å; Au–Au contacts of 2.85–3.10 Å.

The relaxation of NaTlZn4AgHgAu12 on the coarser k-mesh, printed by the script:
step   energy/eV  volume/Å³  force/(eV/Å)  pressure/GPa  cycles
   1  -753.08516    335.289        0.1966         2.845      11
   2  -753.20738    342.937        0.0312         0.256      13
   3  -753.21129     343.88        0.0087          0.12      12
   4  -753.21237    344.642        0.0189         -0.13      13
   5   -753.2123    345.135        0.0247         -0.17      14
   6  -753.21286    344.812        0.0222        -0.125      14
   7   -753.2052    342.383         0.039          0.54      14
   8  -753.21296     344.27        0.0145        -0.036      13

VASP's OSZICAR for NaTlZn4AgHgAu12, on the final 6×5×5 k-mesh:
       N       E                     dE             d eps       ncg     rms          rms(c)
DAV:   1    -0.753348850598E+03   -0.75335E+03   -0.74703E+00 36056   0.731E+01    0.103E+01
DAV:   2    -0.753143192659E+03    0.20566E+00   -0.56329E+00 48456   0.433E+01    0.119E+01
DAV:   3    -0.753206598127E+03   -0.63405E-01   -0.73880E-01 54544   0.736E+00    0.103E+01
DAV:   4    -0.753198518502E+03    0.80796E-02   -0.13644E-01 52080   0.837E+00    0.520E+00
DAV:   5    -0.753188755862E+03    0.97626E-02   -0.64668E-02 51224   0.775E+00    0.199E+00
DAV:   6    -0.753188693455E+03    0.62407E-04   -0.12611E-02 56504   0.215E+00    0.142E+00
DAV:   7    -0.753188273901E+03    0.41955E-03   -0.63428E-03 52848   0.108E+00    0.830E-01
DAV:   8    -0.753188729493E+03   -0.45559E-03   -0.83845E-04 49088   0.291E-01    0.583E-01
DAV:   9    -0.753188829721E+03   -0.10023E-03   -0.30147E-04 46904   0.433E-01    0.367E-01
DAV:  10    -0.753188940532E+03   -0.11081E-03   -0.18276E-04 46152   0.235E-01    0.237E-01
DAV:  11    -0.753189033139E+03   -0.92607E-04   -0.56069E-05 26960   0.112E-01    0.139E-01
DAV:  12    -0.753189139747E+03   -0.10661E-03   -0.59060E-05 37664   0.113E-01    0.198E-02
DAV:  13    -0.753189140308E+03   -0.56069E-06   -0.94706E-06 19448   0.535E-02
   1 F= -.75318914E+03 E0= -.75317473E+03  d E =-.288145E-01

Na2TlZn6Ag2HgAu18, as DFT relaxed it:
P1; a 7.759, b 8.418, c 8.848, α 110.8, β 101.5, γ 99.4
Na 0.692 0.044 0.720
Na 0.313 0.960 0.619
Tl 0.680 0.040 0.378
Zn 0.732 0.565 0.228
Zn 0.270 0.440 0.107
Zn 0.733 0.559 0.892
Zn 0.269 0.433 0.774
Zn 0.730 0.567 0.559
Zn 0.269 0.443 0.441
Ag 0.700 0.046 0.047
Ag 0.298 0.960 0.286
Hg 0.324 0.962 0.956
Au 0.498 0.701 0.401
Au 0.503 0.298 0.934
Au 0.118 0.653 0.319
Au 0.885 0.354 0.016
Au 0.100 0.159 0.151
Au 0.901 0.842 0.179
Au 0.503 0.693 0.062
Au 0.496 0.304 0.601
Au 0.122 0.650 0.987
Au 0.885 0.357 0.684
Au 0.098 0.156 0.817
Au 0.902 0.843 0.848
Au 0.506 0.705 0.737
Au 0.496 0.306 0.267
Au 0.120 0.647 0.652
Au 0.883 0.358 0.347
Au 0.101 0.159 0.485
Au 0.906 0.844 0.520
Na has 9 Au at 2.87–3.20 Å; Tl has 9 Au at 2.96–3.17 Å; Zn has 9 Au at 2.64–2.87 Å; Ag has 9 Au at 2.85–3.28 Å; Hg has 9 Au at 2.94–3.16 Å; Au–Au contacts of 2.81–3.14 Å.

The relaxation of Na2TlZn6Ag2HgAu18 on the coarser k-mesh, printed by the script:
step    energy/eV  volume/Å³  force/(eV/Å)  pressure/GPa  cycles
   1  -1090.41384    499.444        0.1998         2.743      12
   2  -1090.56757    510.151        0.0447         0.291      16
   3  -1090.57563    511.782        0.0166         0.101      12
   4  -1090.57753    512.894        0.0121         -0.19      13
   5  -1090.57846    512.383        0.0115        -0.151      14
   6  -1090.57631    510.125        0.0226         0.373      16
   7  -1090.57875    511.684        0.0258        -0.244      13
   8  -1090.44354    500.209        0.2052          2.71      16
   9  -1090.57714    510.649        0.0236         0.334      13
  10  -1090.57818    511.247        0.0056         0.119      14
  11  -1090.58368    511.247        0.0812         0.104      12
  12  -1090.61149    511.312        0.0163         0.153      12
  13  -1090.61436    511.869        0.0082        -0.107      15
  14  -1090.54524    511.869        0.0712         -0.02      12
  15  -1090.56986    511.596        0.0209          0.08      12
  16  -1090.57512    512.005        0.0108         0.006      12

VASP's OSZICAR for Na2TlZn6Ag2HgAu18, on the final 5×5×4 k-mesh:
       N       E                     dE             d eps       ncg     rms          rms(c)
DAV:   1    -0.109079996977E+04   -0.10908E+04   -0.10354E+01 38640   0.585E+01    0.108E+01
DAV:   2    -0.109047854800E+04    0.32142E+00   -0.61466E+00 41280   0.410E+01    0.109E+01
DAV:   3    -0.109061712870E+04   -0.13858E+00   -0.15964E+00 54360   0.113E+01    0.120E+01
DAV:   4    -0.109071127085E+04   -0.94142E-01   -0.26011E-01 53304   0.110E+01    0.214E+01
DAV:   5    -0.109060270612E+04    0.10856E+00   -0.55928E-01 53016   0.135E+01    0.207E+00
DAV:   6    -0.109060938798E+04   -0.66819E-02   -0.83535E-02 53040   0.227E+00    0.994E-01
DAV:   7    -0.109060934497E+04    0.43012E-04   -0.82506E-03 53160   0.828E-01    0.662E-01
DAV:   8    -0.109060923124E+04    0.11372E-03   -0.14812E-03 40464   0.698E-01    0.686E-01
DAV:   9    -0.109060871458E+04    0.51666E-03   -0.16094E-03 49224   0.751E-01    0.388E-01
DAV:  10    -0.109060873979E+04   -0.25204E-04   -0.63420E-04 47892   0.267E-01    0.185E-01
DAV:  11    -0.109060874798E+04   -0.81907E-05   -0.78480E-05 30324   0.974E-02
   1 F= -.10906087E+04 E0= -.10905877E+04  d E =-.420347E-01

Na2TlZn6AgHg2Au18, as DFT relaxed it:
P1; a 7.798, b 8.416, c 8.914, α 111.1, β 102.1, γ 99.0
Na 0.186 0.543 0.202
Na 0.805 0.459 0.458
Tl 0.193 0.539 0.540
Zn 0.769 0.930 0.605
Zn 0.227 0.062 0.391
Zn 0.768 0.943 0.278
Zn 0.226 0.066 0.060
Zn 0.768 0.938 0.943
Zn 0.227 0.060 0.724
Ag 0.195 0.543 0.874
Hg 0.820 0.460 0.794
Hg 0.802 0.461 0.129
Au 0.997 0.198 0.231
Au 0.995 0.802 0.770
Au 0.406 0.337 0.685
Au 0.589 0.658 0.318
Au 0.383 0.856 0.512
Au 0.618 0.146 0.487
Au 0.003 0.201 0.899
Au 0.996 0.801 0.430
Au 0.405 0.341 0.345
Au 0.591 0.662 0.987
Au 0.378 0.856 0.180
Au 0.615 0.148 0.154
Au 0.001 0.200 0.569
Au 0.997 0.800 0.100
Au 0.393 0.343 0.013
Au 0.601 0.657 0.654
Au 0.379 0.858 0.851
Au 0.619 0.141 0.820
Na has 9 Au at 2.87–3.21 Å; Tl has 9 Au at 2.92–3.26 Å; Zn has 9 Au at 2.63–2.89 Å; Ag has 9 Au at 2.88–3.22 Å; Hg has 9 Au at 2.89–3.26 Å; Au–Au contacts of 2.83–3.12 Å.

The relaxation of Na2TlZn6AgHg2Au18 on the coarser k-mesh, printed by the script:
step    energy/eV  volume/Å³  force/(eV/Å)  pressure/GPa  cycles
   1   -1120.2519    502.907        0.1856         2.764      11
   2  -1120.42084    512.721        0.0507         0.599      13
   3  -1120.43661    515.838        0.0246         0.005      12

VASP's OSZICAR for Na2TlZn6AgHg2Au18, on the final 5×5×4 k-mesh:
       N       E                     dE             d eps       ncg     rms          rms(c)
DAV:   1    -0.112057918995E+04   -0.11206E+04   -0.95901E+00 47792   0.309E+01    0.149E+01
DAV:   2    -0.112034519170E+04    0.23400E+00   -0.15410E+00 41488   0.229E+01    0.119E+01
DAV:   3    -0.112038994718E+04   -0.44755E-01   -0.66963E-01 53656   0.724E+00    0.802E+00
DAV:   4    -0.112039936259E+04   -0.94154E-02   -0.15151E-01 45504   0.770E+00    0.109E+00
DAV:   5    -0.112039117190E+04    0.81907E-02   -0.49787E-02 46168   0.593E+00    0.380E-01
DAV:   6    -0.112039254045E+04   -0.13685E-02   -0.16316E-02 55056   0.985E-01    0.163E-01
DAV:   7    -0.112039270463E+04   -0.16418E-03   -0.19363E-03 46656   0.602E-01    0.129E-01
DAV:   8    -0.112039266464E+04    0.39990E-04   -0.37738E-04 43184   0.518E-01    0.397E-02
DAV:   9    -0.112039266692E+04   -0.22863E-05   -0.16285E-04 29776   0.161E-01    0.188E-02
DAV:  10    -0.112039266828E+04   -0.13609E-05   -0.39831E-05 22088   0.529E-02
   1 F= -.11203927E+04 E0= -.11203701E+04  d E =-.451447E-01

Tl, as DFT relaxed it:
Im-3m; a 3.885, b 3.885, c 3.885, α 90.0, β 90.0, γ 90.0
Tl 2a 0.000 0.000 0.000
Tl has 14 neighbours at 3.36–3.89 Å.

The relaxation of Tl on the coarser k-mesh, printed by the script:
step  energy/eV  volume/Å³  force/(eV/Å)  pressure/GPa  cycles
   1  -52.57913     30.512             0        -1.212       7
   2  -52.58264     29.906             0         -0.61      10
   3  -52.58364     29.322             0         0.059      10

VASP's OSZICAR for Tl, on the final 12×12×12 k-mesh:
       N       E                     dE             d eps       ncg     rms          rms(c)
DAV:   1    -0.526153099177E+02   -0.52615E+02   -0.31772E-01  5248   0.681E+00    0.540E-01
DAV:   2    -0.526028544461E+02    0.12455E-01   -0.26650E-02  5520   0.201E+00    0.164E-01
DAV:   3    -0.526021131016E+02    0.74134E-03   -0.39083E-03  5744   0.757E-01    0.598E-02
DAV:   4    -0.526021539280E+02   -0.40826E-04   -0.16925E-04  5648   0.789E-02    0.691E-03
DAV:   5    -0.526021567197E+02   -0.27917E-05   -0.25215E-06  6144   0.819E-03    0.240E-03
DAV:   6    -0.526021594449E+02   -0.27251E-05   -0.12730E-06  6592   0.395E-03    0.755E-04
DAV:   7    -0.526021595793E+02   -0.13443E-06   -0.11845E-08  3488   0.656E-04
   1 F= -.52602160E+02 E0= -.52600231E+02  d E =-.385712E-02

The lowest states of the two searches for NaTlZn4AgHgAu12, in the potential:
group  atoms  Å³/atom  meV/atom
P1        20    16.76       0.0
P1        20    16.76       0.0
P1        40    16.77       0.4
P1        20    16.77       0.5
P1        20    16.77       0.5
P1        40    16.78       2.4
P1        40    16.80       4.7
Cm        20    16.71       5.3
Pm        40    16.72       5.3
P21/m     40    16.71       5.4
P1        40    16.81       5.5
P1        20    16.80       6.2

The lowest of them:
P1; a 5.857, b 7.754, c 7.790, α 104.9, β 90.0, γ 100.9
Na 0.452 0.808 0.957
Tl 0.549 0.197 0.043
Zn 0.944 0.778 0.444
Zn 0.447 0.785 0.445
Zn 0.557 0.229 0.561
Zn 0.057 0.231 0.563
Ag 0.048 0.195 0.043
Hg 0.953 0.814 0.958
Au 0.753 0.002 0.295
Au 0.850 0.388 0.354
Au 0.650 0.608 0.163
Au 0.247 0.002 0.295
Au 0.343 0.390 0.355
Au 0.152 0.603 0.161
Au 0.755 0.005 0.709
Au 0.856 0.410 0.845
Au 0.652 0.614 0.645
Au 0.248 0.006 0.708
Au 0.349 0.408 0.845
Au 0.157 0.619 0.647
Na has 9 Au at 2.86–3.12 Å; Tl has 9 Au at 2.89–3.13 Å; Zn has 9 Au at 2.67–2.91 Å; Ag has 9 Au at 2.87–3.11 Å; Hg has 9 Au at 2.90–3.08 Å; Au–Au contacts of 2.85–2.98 Å.

The lowest states of the two searches for Na2TlZn5AgHgAu15, in the potential:
group  atoms  Å³/atom  meV/atom
P1        50    16.77       0.0
P1        50    16.77       0.3
P1        50    16.76       0.4
P1        50    16.77       0.6
P1        50    16.77       0.6
P1        50    16.77       0.7
P1        50    16.77       0.7
P-1       50    16.76       0.8
P1        50    16.78       0.8
P1        50    16.78       1.1
P1        50    16.78       1.2
P1        50    16.77       1.3

The lowest of them:
P1; a 8.792, b 9.735, c 10.360, α 78.9, β 75.1, γ 83.3
Na 0.922 0.772 0.272
Na 0.112 0.968 0.077
Na 0.484 0.638 0.321
Na 0.521 0.364 0.678
Tl 0.285 0.434 0.526
Tl 0.720 0.568 0.474
Zn 0.134 0.470 0.089
Zn 0.067 0.732 0.706
Zn 0.332 0.669 0.890
Zn 0.267 0.930 0.506
Zn 0.534 0.866 0.692
Zn 0.465 0.131 0.308
Zn 0.734 0.069 0.492
Zn 0.669 0.334 0.106
Zn 0.936 0.268 0.287
Zn 0.867 0.530 0.906
Ag 0.882 0.034 0.925
Ag 0.084 0.230 0.729
Hg 0.315 0.168 0.876
Hg 0.686 0.838 0.123
Au 0.215 0.927 0.787
Au 0.984 0.271 0.014
Au 0.378 0.404 0.240
Au 0.832 0.801 0.559
Au 0.155 0.719 0.436
Au 0.050 0.485 0.352
Au 0.419 0.119 0.585
Au 0.180 0.475 0.818
Au 0.576 0.605 0.043
Au 0.028 0.001 0.361
Au 0.353 0.916 0.239
Au 0.248 0.684 0.154
Au 0.623 0.319 0.380
Au 0.381 0.681 0.619
Au 0.774 0.805 0.844
Au 0.229 0.198 0.160
Au 0.556 0.118 0.040
Au 0.442 0.884 0.958
Au 0.823 0.525 0.179
Au 0.584 0.880 0.416
Au 0.973 0.005 0.649
Au 0.430 0.399 0.957
Au 0.759 0.311 0.841
Au 0.644 0.083 0.757
Au 0.020 0.725 0.980
Au 0.783 0.077 0.214
Au 0.173 0.202 0.447
Au 0.629 0.595 0.761
Au 0.955 0.513 0.643
Au 0.849 0.280 0.558
Na has 9 Au at 2.85–3.20 Å; Tl has 9 Au at 2.90–3.16 Å; Zn has 9 Au at 2.65–2.93 Å; Ag has 9 Au at 2.82–3.11 Å; Hg has 9 Au at 2.87–3.15 Å; Au–Au contacts of 2.81–3.03 Å.

The lowest states of the two searches for Na2TlZn6AgHg2Au18, in the potential:
group  atoms  Å³/atom  meV/atom
P1        30    16.76       0.0
P1        30    16.76       0.5
P-1       60    16.76       0.5
P1        30    16.77       0.6
P1        60    16.76       0.6
P1        60    16.77       0.7
P1        60    16.77       0.7
P1        60    16.76       0.7
P1        60    16.77       0.8
P1        60    16.79       0.9
P1        60    16.78       0.9
P1        60    16.76       0.9

The lowest of them:
P1; a 7.778, b 8.289, c 8.811, α 110.7, β 101.2, γ 99.9
Na 0.189 0.544 0.205
Na 0.803 0.458 0.456
Tl 0.191 0.541 0.542
Zn 0.774 0.935 0.608
Zn 0.224 0.058 0.389
Zn 0.772 0.945 0.278
Zn 0.221 0.062 0.059
Zn 0.772 0.941 0.944
Zn 0.223 0.057 0.723
Ag 0.194 0.544 0.878
Hg 0.814 0.458 0.791
Hg 0.804 0.461 0.127
Au 0.997 0.205 0.233
Au 0.995 0.794 0.767
Au 0.402 0.340 0.684
Au 0.593 0.657 0.318
Au 0.387 0.854 0.514
Au 0.614 0.147 0.486
Au 0.002 0.209 0.902
Au 0.997 0.795 0.429
Au 0.402 0.342 0.345
Au 0.592 0.659 0.986
Au 0.384 0.856 0.181
Au 0.612 0.151 0.153
Au 0.000 0.205 0.571
Au 0.997 0.792 0.097
Au 0.395 0.343 0.013
Au 0.600 0.656 0.654
Au 0.383 0.857 0.852
Au 0.615 0.144 0.819
Na has 9 Au at 2.86–3.14 Å; Tl has 9 Au at 2.90–3.16 Å; Zn has 9 Au at 2.65–2.89 Å; Ag has 9 Au at 2.86–3.12 Å; Hg has 9 Au at 2.85–3.17 Å; Au–Au contacts of 2.85–2.99 Å.

The lowest states of the two searches for Na2TlZn6Ag2HgAu18, in the potential:
group  atoms  Å³/atom  meV/atom
P1        30    16.65       0.0
P1        60    16.66       0.2
P1        30    16.64       0.3
P1        30    16.64       0.3
P1        30    16.65       0.4
P1        60    16.65       0.4
P1        60    16.65       0.5
P1        60    16.64       0.5
P1        60    16.66       0.5
P1        60    16.65       0.6
P1        60    16.65       0.6
P1        30    16.65       0.7

The lowest of them:
P1; a 7.718, b 8.324, c 8.756, α 110.6, β 100.6, γ 100.2
Na 0.690 0.044 0.722
Na 0.314 0.960 0.616
Tl 0.685 0.044 0.383
Zn 0.729 0.562 0.226
Zn 0.273 0.443 0.108
Zn 0.727 0.557 0.891
Zn 0.274 0.437 0.776
Zn 0.728 0.564 0.558
Zn 0.274 0.445 0.443
Ag 0.697 0.045 0.049
Ag 0.302 0.959 0.284
Hg 0.317 0.959 0.952
Au 0.499 0.704 0.401
Au 0.502 0.295 0.933
Au 0.116 0.653 0.319
Au 0.888 0.353 0.016
Au 0.100 0.158 0.151
Au 0.902 0.844 0.180
Au 0.504 0.706 0.068
Au 0.497 0.298 0.598
Au 0.118 0.650 0.986
Au 0.889 0.356 0.686
Au 0.099 0.155 0.818
Au 0.901 0.844 0.849
Au 0.504 0.708 0.739
Au 0.497 0.296 0.262
Au 0.116 0.649 0.651
Au 0.888 0.357 0.348
Au 0.102 0.159 0.486
Au 0.905 0.847 0.518
Na has 9 Au at 2.85–3.17 Å; Tl has 9 Au at 2.90–3.11 Å; Zn has 9 Au at 2.65–2.86 Å; Ag has 9 Au at 2.84–3.17 Å; Hg has 9 Au at 2.88–3.10 Å; Au–Au contacts of 2.83–2.98 Å.

The lowest states of the two searches for Na2TlZn6Ag2Hg2Au19, in the potential:
group  atoms  Å³/atom  meV/atom
P1        64    16.86       0.0
P1        64    16.84       0.9
P1        64    16.83       1.0
P1        64    16.85       1.5
P1        64    16.83       1.6
P1        64    16.84       1.9
P1        64    17.11       3.4
P1        32    17.10       3.8
P1        32    17.07       4.1
P1        64    17.08       4.9
P1        32    17.09       5.0
P1        64    17.09       5.4

The lowest of them:
P1; a 5.699, b 12.671, c 14.951, α 92.2, β 90.6, γ 90.5
Na 0.933 0.035 0.472
Na 0.935 0.719 0.532
Na 0.439 0.978 0.273
Na 0.436 0.770 0.989
Tl 0.437 0.036 0.471
Tl 0.940 0.987 0.011
Zn 0.942 0.478 0.776
Zn 0.926 0.514 0.246
Zn 0.930 0.276 0.495
Zn 0.445 0.032 0.747
Zn 0.433 0.218 0.025
Zn 0.450 0.288 0.219
Zn 0.441 0.770 0.720
Zn 0.942 0.240 0.759
Zn 0.943 0.748 0.257
Zn 0.165 0.415 0.089
Zn 0.678 0.344 0.906
Zn 0.433 0.504 0.509
Ag 0.917 0.530 0.967
Ag 0.185 0.660 0.843
Ag 0.688 0.372 0.639
Ag 0.678 0.631 0.119
Hg 0.419 0.538 0.970
Hg 0.687 0.842 0.402
Hg 0.176 0.908 0.603
Hg 0.176 0.173 0.341
Au 0.186 0.861 0.138
Au 0.192 0.124 0.885
Au 0.949 0.239 0.026
Au 0.936 0.755 0.988
Au 0.681 0.392 0.364
Au 0.683 0.593 0.656
Au 0.436 0.722 0.532
Au 0.439 0.276 0.494
Au 0.183 0.395 0.372
Au 0.190 0.593 0.658
Au 0.688 0.149 0.617
Au 0.686 0.614 0.377
Au 0.691 0.861 0.140
Au 0.690 0.125 0.888
Au 0.202 0.894 0.852
Au 0.197 0.116 0.153
Au 0.442 0.996 0.015
Au 0.928 0.494 0.511
Au 0.687 0.172 0.343
Au 0.667 0.908 0.615
Au 0.458 0.471 0.789
Au 0.416 0.499 0.232
Au 0.160 0.630 0.120
Au 0.153 0.353 0.893
Au 0.940 0.027 0.739
Au 0.939 0.982 0.278
Au 0.944 0.776 0.721
Au 0.951 0.307 0.213
Au 0.184 0.618 0.381
Au 0.182 0.373 0.639
Au 0.453 0.251 0.764
Au 0.434 0.736 0.257
Au 0.694 0.117 0.155
Au 0.688 0.890 0.854
Au 0.186 0.152 0.618
Au 0.181 0.843 0.400
Au 0.687 0.661 0.843
Au 0.642 0.398 0.086
Na has 6 to 10 Au at 2.83–3.12 Å; Tl has 6 or 12 Au at 2.84–3.19 Å; Zn has 7 to 11 Au at 2.64–3.10 Å (uncounted ones from 3.18); Ag has 5 to 8 Au at 2.75–2.97 Å; Hg has 5 or 7 Au at 2.79–3.26 Å; Au–Au contacts of 2.76–3.13 Å.

The lowest states of the two searches for Na2TlZn6AgHgAu17, in the potential:
group  atoms  Å³/atom  meV/atom
P1        28    16.68       0.0
P1        28    17.28       0.0
P1        56    16.68       0.4
Pm        28    17.02       0.6
P1        28    16.70       0.7
P1        28    16.69       0.8
P1        56    16.69       0.8
P1        28    16.70       1.4
Pm        56    17.03       1.9
Pm        56    17.03       1.9
P1        56    17.05       3.3
Pm        28    16.97       3.8

The lowest of them:
P1; a 7.529, b 7.693, c 8.495, α 99.5, β 104.0, γ 94.6
Na 0.136 0.794 0.664
Na 0.558 0.348 0.518
Tl 0.896 0.509 0.742
Zn 0.363 0.261 0.913
Zn 0.801 0.880 0.775
Zn 0.624 0.800 0.186
Zn 0.113 0.569 0.342
Zn 0.735 0.432 0.134
Zn 0.849 0.073 0.102
Ag 0.214 0.209 0.313
Hg 0.258 0.655 0.964
Au 0.422 0.493 0.227
Au 0.922 0.728 0.071
Au 0.507 0.912 0.892
Au 0.695 0.214 0.833
Au 0.667 0.993 0.494
Au 0.462 0.705 0.566
Au 0.019 0.146 0.704
Au 0.351 0.077 0.609
Au 0.888 0.294 0.400
Au 0.985 0.942 0.383
Au 0.783 0.640 0.434
Au 0.533 0.143 0.191
Au 0.308 0.855 0.289
Au 0.152 0.004 0.991
Au 0.235 0.429 0.627
Au 0.050 0.359 0.043
Au 0.570 0.553 0.866
Na has 8 or 10 Au at 2.78–3.09 Å; Tl has 8 Au at 2.91–3.08 Å; Zn has 8 to 10 Au at 2.65–3.13 Å; Ag has 9 Au at 2.80–2.88 Å; Hg has 8 Au at 2.80–3.05 Å; Au–Au contacts of 2.79–3.09 Å.
